# Searches of neighbouring compositions: Ba12Zr2Ti2Si3Ge3Pb2O36

DFT here is VASP in r²SCAN+rVV10. “The potential” is a learned interatomic potential.

BaSiGeO5, as DFT relaxed it:
P21; a 6.947, b 4.597, c 7.801, α 90.0, β 90.8, γ 90.0
Ba 2a 0.912 0.636 0.758
Si 2a 0.367 0.539 0.956
Ge 2a 0.358 0.554 0.551
O 2a 0.578 0.744 0.570
O 2a 0.848 0.192 0.534
O 2a 0.312 0.425 0.761
O 2a 0.554 0.753 0.939
O 2a 0.821 0.161 0.956
Ba has 9 O at 2.71–3.12 Å; Si has 4 O at 1.58–1.65 Å; Ge has 4 O at 1.70–1.77 Å.

The relaxation of BaSiGeO5 on the coarser k-mesh, printed by the script:
step   energy/eV  volume/Å³  force/(eV/Å)  pressure/GPa  cycles
   1  -200.16287    248.639        0.4201         1.623       9
   2  -200.14672    243.693        0.4291         2.539      12
   3  -200.18594    249.865        0.0651        -0.388      15
   4  -200.18633    248.619        0.0741         -0.03      15
   5  -200.19013    249.077        0.0131         0.044      16

VASP's OSZICAR for BaSiGeO5, on the final 5×4×3 k-mesh:
       N       E                     dE             d eps       ncg     rms          rms(c)
DAV:   1    -0.200177993676E+03   -0.20018E+03   -0.40207E+00  5328   0.180E+01    0.390E+00
DAV:   2    -0.200193295279E+03   -0.15302E-01   -0.41771E-01  6384   0.854E+00    0.421E+00
DAV:   3    -0.200194891812E+03   -0.15965E-02   -0.20523E-02  5528   0.110E+00    0.381E+00
DAV:   4    -0.200192459385E+03    0.24324E-02   -0.47575E-02  5536   0.211E+00    0.635E-01
DAV:   5    -0.200191109234E+03    0.13502E-02   -0.93107E-03  5432   0.824E-01    0.360E-01
DAV:   6    -0.200190622376E+03    0.48686E-03   -0.28219E-03  5992   0.467E-01    0.207E-01
DAV:   7    -0.200190671136E+03   -0.48760E-04   -0.35768E-04  5712   0.181E-01    0.150E-01
DAV:   8    -0.200190663601E+03    0.75356E-05   -0.10661E-04  5576   0.114E-01    0.656E-02
DAV:   9    -0.200190664939E+03   -0.13382E-05   -0.27939E-05  4512   0.507E-02
   1 F= -.20019066E+03 E0= -.20019066E+03  d E =-.866594E-24

Ba2TiGeO6, as DFT relaxed it:
R3m; a 5.689, b 5.689, c 27.872, α 90.0, β 90.0, γ 120.0
Ba 3a 0.333 0.667 0.446
Ba 3a 0.667 0.333 0.546
Ba 3a 0.000 0.000 0.366
Ba 3a 0.000 0.000 0.627
Ti 3a 0.667 0.333 0.423
Ti 3a 0.000 0.000 0.498
Ge 3a 0.333 0.667 0.571
Ge 3a 0.333 0.667 0.663
O 9b 0.481 0.519 0.618
O 9b 0.330 0.165 0.456
O 9b 0.967 0.483 0.371
O 9b 0.663 0.831 0.535
Ba has 12 O at 2.72–3.04 Å; Ti has 6 O at 1.90–2.06 Å; Ge has 6 O at 1.89–1.96 Å; Ti–Ge contacts of 2.61 Å.

The relaxation of Ba2TiGeO6 on the coarser k-mesh, printed by the script:
step   energy/eV  volume/Å³  force/(eV/Å)  pressure/GPa  cycles
   1  -295.38364    257.787        0.2033         1.856      13
   2   -295.4018     260.38        0.0147         0.045      20

VASP's OSZICAR for Ba2TiGeO6, on the final 5×5×3 k-mesh:
       N       E                     dE             d eps       ncg     rms          rms(c)
DAV:   1    -0.295643535738E+03   -0.29564E+03   -0.55605E+00  9552   0.189E+01    0.381E+00
DAV:   2    -0.295440192650E+03    0.20334E+00   -0.88179E-01  9808   0.131E+01    0.188E+00
DAV:   3    -0.295402963001E+03    0.37230E-01   -0.12100E-01  9848   0.516E+00    0.104E+00
DAV:   4    -0.295401500328E+03    0.14627E-02   -0.37531E-02  9280   0.127E+00    0.527E-01
DAV:   5    -0.295401846080E+03   -0.34575E-03   -0.80531E-03 10024   0.749E-01    0.198E-01
DAV:   6    -0.295401967938E+03   -0.12186E-03   -0.99707E-04 10120   0.339E-01    0.106E-01
DAV:   7    -0.295401986004E+03   -0.18066E-04   -0.21195E-04 10240   0.156E-01    0.732E-02
DAV:   8    -0.295401997676E+03   -0.11672E-04   -0.36978E-05  7048   0.706E-02    0.402E-02
DAV:   9    -0.295401996360E+03    0.13156E-05   -0.14656E-05  5112   0.518E-02
   1 F= -.29540200E+03 E0= -.29540200E+03  d E =-.562177E-50

Ba2SiPbO6, as DFT relaxed it:
P-1; a 6.352, b 7.223, c 7.386, α 83.1, β 80.5, γ 78.7
Ba 2i 0.738 0.283 0.571
Ba 2i 0.746 0.995 0.139
Si 2i 0.245 0.197 0.324
Pb 1c 0.000 0.500 0.000
Pb 1e 0.500 0.500 0.000
O 2i 0.816 0.314 0.917
O 2i 0.563 0.671 0.710
O 2i 0.332 0.015 0.206
O 2i 0.983 0.681 0.741
O 2i 0.819 0.874 0.461
O 2i 0.319 0.354 0.875
Ba has 6 or 7 O at 2.52–3.08 Å; Si has 4 O at 1.62–1.66 Å; Pb has 6 O at 2.08–2.36 Å.

The relaxation of Ba2SiPbO6 on the coarser k-mesh, printed by the script:
step   energy/eV  volume/Å³  force/(eV/Å)  pressure/GPa  cycles
   1  -359.09307    322.072        0.3719         1.778       8
   2  -359.13295    325.967        0.0152         0.069      13
   3  -359.13326    326.377        0.0111        -0.002      13

VASP's OSZICAR for Ba2SiPbO6, on the final 4×4×3 k-mesh:
       N       E                     dE             d eps       ncg     rms          rms(c)
DAV:   1    -0.359209538405E+03   -0.35921E+03   -0.44762E+00  7632   0.161E+01    0.327E+00
DAV:   2    -0.359145908304E+03    0.63630E-01   -0.43149E-01  9320   0.617E+00    0.232E+00
DAV:   3    -0.359137536033E+03    0.83723E-02   -0.15064E-01  9432   0.250E+00    0.972E-01
DAV:   4    -0.359133917735E+03    0.36183E-02   -0.31297E-02  9480   0.161E+00    0.477E-01
DAV:   5    -0.359134107472E+03   -0.18974E-03   -0.40988E-03  8856   0.537E-01    0.114E-01
DAV:   6    -0.359133904730E+03    0.20274E-03   -0.94689E-04 10000   0.264E-01    0.536E-02
DAV:   7    -0.359133934236E+03   -0.29506E-04   -0.22690E-04  9376   0.102E-01    0.295E-02
DAV:   8    -0.359133929254E+03    0.49816E-05   -0.12810E-05  4880   0.452E-02
   1 F= -.35913393E+03 E0= -.35913393E+03  d E =-.449003E-27

Ba4ZrGe2PbO12, as DFT relaxed it:
P-1; a 5.834, b 10.166, c 10.258, α 79.5, β 74.5, γ 89.8
Ba 2i 0.700 0.567 0.598
Ba 2i 0.071 0.356 0.841
Ba 2i 0.195 0.068 0.610
Ba 2i 0.566 0.868 0.854
Zr 1e 0.500 0.500 0.000
Zr 1a 0.000 0.000 0.000
Ge 2i 0.598 0.209 0.784
Ge 2i 0.265 0.754 0.481
Pb 2i 0.105 0.706 0.764
O 2i 0.197 0.580 0.605
O 2i 0.115 0.699 0.353
O 2i 0.780 0.114 0.894
O 2i 0.456 0.303 0.638
O 2i 0.307 0.117 0.883
O 2i 0.457 0.651 0.120
O 2i 0.664 0.084 0.653
O 2i 0.571 0.195 0.394
O 2i 0.246 0.587 0.909
O 2i 0.984 0.814 0.590
O 2i 0.759 0.618 0.845
O 2i 0.940 0.124 0.141
Ba has 9 to 11 O at 2.64–3.22 Å; Zr has 6 O at 2.05–2.11 Å; Ge has 6 O at 1.86–2.00 Å; Pb has 6 O at 2.08–2.23 Å.

The relaxation of Ba4ZrGe2PbO12 on the coarser k-mesh, printed by the script:
step   energy/eV  volume/Å³  force/(eV/Å)  pressure/GPa  cycles
   1  -677.02759     568.22        0.2921         2.264      12
   2  -677.09967    575.724        0.0212         0.009      19

VASP's OSZICAR for Ba4ZrGe2PbO12, on the final 4×3×3 k-mesh:
       N       E                     dE             d eps       ncg     rms          rms(c)
DAV:   1    -0.677212298540E+03   -0.67721E+03   -0.11266E+01 11992   0.193E+01    0.398E+00
DAV:   2    -0.677107671052E+03    0.10463E+00   -0.11395E+00 14808   0.983E+00    0.309E+00
DAV:   3    -0.677104909590E+03    0.27615E-02   -0.45261E-01 15080   0.375E+00    0.179E+00
DAV:   4    -0.677106729637E+03   -0.18200E-02   -0.10073E-01 15368   0.265E+00    0.880E-01
DAV:   5    -0.677104530960E+03    0.21987E-02   -0.19873E-02 14024   0.102E+00    0.241E-01
DAV:   6    -0.677104926498E+03   -0.39554E-03   -0.10647E-02 16160   0.504E-01    0.208E-01
DAV:   7    -0.677104897757E+03    0.28741E-04   -0.13575E-03 13496   0.171E-01    0.145E-01
DAV:   8    -0.677104909526E+03   -0.11768E-04   -0.37688E-04 14136   0.111E-01    0.518E-02
DAV:   9    -0.677104925867E+03   -0.16342E-04   -0.95725E-05 11064   0.603E-02    0.444E-02
DAV:  10    -0.677104927532E+03   -0.16645E-05   -0.11875E-05  6848   0.261E-02
   1 F= -.67710493E+03 E0= -.67710493E+03  d E =-.565885-108

BaSi3GeO9, as DFT relaxed it:
P-6c2; a 6.582, b 6.582, c 9.558, α 90.0, β 90.0, γ 120.0
Ba 2a 0.000 0.000 0.500
Si 6k 0.413 0.452 0.750
Ge 2e 0.667 0.333 0.500
O 12l 0.899 0.573 0.610
O 6k 0.594 0.857 0.250
Ba has 6 O at 2.75 Å; Si has 4 O at 1.61–1.65 Å; Ge has 6 O at 1.87 Å.

The relaxation of BaSi3GeO9 on the coarser k-mesh, printed by the script:
step   energy/eV  volume/Å³  force/(eV/Å)  pressure/GPa  cycles
   1  -319.10472     360.94        0.0567        -0.672       9
   2  -319.11335    358.619        0.0057        -0.021      13

VASP's OSZICAR for BaSi3GeO9, on the final 4×4×3 k-mesh:
       N       E                     dE             d eps       ncg     rms          rms(c)
DAV:   1    -0.319122441630E+03   -0.31912E+03   -0.75730E+00  3120   0.205E+01    0.686E+00
DAV:   2    -0.319120994297E+03    0.14473E-02   -0.48137E-01  3600   0.431E+00    0.554E+00
DAV:   3    -0.319116826854E+03    0.41674E-02   -0.59116E-02  3304   0.192E+00    0.363E-01
DAV:   4    -0.319116810254E+03    0.16601E-04   -0.69069E-03  3296   0.754E-01    0.196E-01
DAV:   5    -0.319116809446E+03    0.80750E-06   -0.19913E-03  3648   0.266E-01    0.179E-01
DAV:   6    -0.319116884814E+03   -0.75367E-04   -0.36841E-04  3448   0.185E-01    0.116E-01
DAV:   7    -0.319116920759E+03   -0.35946E-04   -0.10193E-04  2976   0.512E-02    0.717E-02
DAV:   8    -0.319116875396E+03    0.45363E-04   -0.11594E-04  2976   0.106E-01    0.158E-02
DAV:   9    -0.319116880076E+03   -0.46801E-05   -0.52406E-05  2656   0.372E-02
   1 F= -.31911688E+03 E0= -.31911688E+03  d E =-.905326E-31

BaGe4O9, as DFT relaxed it:
P321; a 11.613, b 11.613, c 4.749, α 90.0, β 90.0, γ 120.0
Ba 3e 0.668 0.000 0.000
Ge 1a 0.000 0.000 0.000
Ge 2d 0.667 0.333 0.105
Ge 3f 0.179 0.000 0.500
Ge 6g 0.850 0.338 0.594
O 3f 0.484 0.000 0.500
O 6g 0.819 0.412 0.880
O 6g 0.735 0.248 0.330
O 6g 0.848 0.938 0.764
O 6g 0.676 0.786 0.303
Ba has 10 O at 2.71–3.20 Å; Ge has 4 or 6 O at 1.74–1.90 Å.

The relaxation of BaGe4O9 on the coarser k-mesh, printed by the script:
step   energy/eV  volume/Å³  force/(eV/Å)  pressure/GPa  cycles
   1  -488.67768    563.162        0.2462        -0.588       5
   2  -488.74652    552.786        0.0997        -0.424      16
   3  -488.76206    552.472        0.0388         0.332      13
   4  -488.76618    554.243        0.0222         0.155      18
   5  -488.76632    554.749        0.0054        -0.064      15

VASP's OSZICAR for BaGe4O9, on the final 5×3×3 k-mesh:
       N       E                     dE             d eps       ncg     rms          rms(c)
DAV:   1    -0.488762028947E+03   -0.48876E+03   -0.12792E+01  7224   0.413E+01    0.426E+00
DAV:   2    -0.488696642356E+03    0.65387E-01   -0.28830E+00  8920   0.246E+01    0.833E+00
DAV:   3    -0.488771428852E+03   -0.74786E-01   -0.83004E-01  8984   0.514E+00    0.592E+00
DAV:   4    -0.488775648989E+03   -0.42201E-02   -0.40278E-02  8072   0.116E+00    0.506E+00
DAV:   5    -0.488771349239E+03    0.42997E-02   -0.49368E-02  8328   0.322E+00    0.258E+00
DAV:   6    -0.488772891679E+03   -0.15424E-02   -0.16662E-02  7656   0.870E-01    0.148E+00
DAV:   7    -0.488772997272E+03   -0.10559E-03   -0.24033E-03  9040   0.431E-01    0.107E+00
DAV:   8    -0.488773078232E+03   -0.80960E-04   -0.14241E-03  8520   0.213E-01    0.661E-01
DAV:   9    -0.488773050012E+03    0.28220E-04   -0.45283E-05  4464   0.103E-01    0.476E-01
DAV:  10    -0.488772972935E+03    0.77077E-04   -0.76991E-05  4496   0.144E-01    0.136E-01
DAV:  11    -0.488772967091E+03    0.58443E-05   -0.62912E-05  5432   0.434E-02
   1 F= -.48877297E+03 E0= -.48877297E+03  d E =-.185737E-12

BaPbO3, as DFT relaxed it:
I4/mcm; a 5.997, b 5.997, c 8.691, α 90.0, β 90.0, γ 90.0
Ba 4b 0.000 0.500 0.250
Pb 4c 0.500 0.500 0.500
O 8h 0.799 0.701 0.500
O 4a 0.500 0.500 0.250
Ba has 8 O at 2.76–3.00 Å; Pb has 6 O at 2.16–2.17 Å.

The relaxation of BaPbO3 on the coarser k-mesh, printed by the script:
step   energy/eV  volume/Å³  force/(eV/Å)  pressure/GPa  cycles
   1  -220.21903    157.955        0.0109        -1.254       8
   2   -220.2259    156.268        0.0009         0.072      10

VASP's OSZICAR for BaPbO3, on the final 5×5×5 k-mesh:
       N       E                     dE             d eps       ncg     rms          rms(c)
DAV:   1    -0.220281018192E+03   -0.22028E+03   -0.36656E+00  3336   0.253E+01    0.209E+00
DAV:   2    -0.220225410828E+03    0.55607E-01   -0.28021E-01  4016   0.929E+00    0.748E-01
DAV:   3    -0.220227275676E+03   -0.18648E-02   -0.33330E-02  3536   0.176E+00    0.371E-01
DAV:   4    -0.220227375898E+03   -0.10022E-03   -0.49852E-03  4008   0.722E-01    0.140E-01
DAV:   5    -0.220227346392E+03    0.29506E-04   -0.66670E-04  3800   0.408E-01    0.461E-02
DAV:   6    -0.220227352261E+03   -0.58697E-05   -0.10694E-04  3864   0.113E-01    0.158E-02
DAV:   7    -0.220227350553E+03    0.17086E-05   -0.42609E-06  2072   0.351E-02
   1 F= -.22022735E+03 E0= -.22022735E+03  d E =-.251974E-05

BaSi2O5, as DFT relaxed it:
Pnma; a 13.515, b 7.668, c 4.588, α 90.0, β 90.0, γ 90.0
Ba 4c 0.957 0.750 0.287
Si 8d 0.317 0.049 0.629
O 8d 0.219 0.058 0.839
O 8d 0.414 0.963 0.758
O 4c 0.161 0.750 0.026
Ba has 9 O at 2.72–3.04 Å; Si has 4 O at 1.58–1.64 Å.

The relaxation of BaSi2O5 on the coarser k-mesh, printed by the script:
step   energy/eV  volume/Å³  force/(eV/Å)  pressure/GPa  cycles
   1  -396.90375     484.57        0.0956        -0.611      10
   2  -396.94073    474.934        0.0805         0.259      12
   3  -396.95273    474.294        0.0248         0.153      11
   4  -396.95325    475.501        0.0303        -0.142      11

VASP's OSZICAR for BaSi2O5, on the final 5×3×2 k-mesh:
       N       E                     dE             d eps       ncg     rms          rms(c)
DAV:   1    -0.397014101288E+03   -0.39701E+03   -0.68214E+00  4624   0.142E+01    0.557E+00
DAV:   2    -0.396974022893E+03    0.40078E-01   -0.38472E-01  5400   0.432E+00    0.437E+00
DAV:   3    -0.396985825240E+03   -0.11802E-01   -0.37630E-01  5064   0.250E+00    0.168E+00
DAV:   4    -0.396954597863E+03    0.31227E-01   -0.16089E-01  5184   0.200E+00    0.479E-01
DAV:   5    -0.396955178686E+03   -0.58082E-03   -0.93504E-03  4928   0.425E-01    0.801E-02
DAV:   6    -0.396955192126E+03   -0.13440E-04   -0.33809E-04  5776   0.129E-01    0.416E-02
DAV:   7    -0.396955223347E+03   -0.31221E-04   -0.14079E-04  4568   0.538E-02    0.201E-02
DAV:   8    -0.396955228353E+03   -0.50060E-05   -0.59523E-05  3792   0.566E-02
   1 F= -.39695523E+03 E0= -.39695523E+03  d E =-.120935E-21

SiO2, as DFT relaxed it:
P3221; a 4.863, b 4.863, c 5.373, α 90.0, β 90.0, γ 120.0
Si 3a 0.000 0.464 0.333
O 6c 0.132 0.722 0.556
Si has 4 O at 1.61–1.62 Å.

The relaxation of SiO2 on the coarser k-mesh, printed by the script:
step  energy/eV  volume/Å³  force/(eV/Å)  pressure/GPa  cycles
   1  -88.07695    113.867        0.0463        -0.839       9
   2  -88.09082    111.604        0.0394        -0.393      10
   3  -88.09409    109.808         0.026        -0.094      11
   4  -88.09419    110.044        0.0043         0.047      11

VASP's OSZICAR for SiO2, on the final 6×6×4 k-mesh:
       N       E                     dE             d eps       ncg     rms          rms(c)
DAV:   1    -0.881261373160E+02   -0.88126E+02   -0.13329E+00  2960   0.824E+00    0.309E+00
DAV:   2    -0.880983415872E+02    0.27796E-01   -0.99596E-02  3472   0.250E+00    0.250E+00
DAV:   3    -0.880947841055E+02    0.35575E-02   -0.27158E-02  3616   0.875E-01    0.635E-01
DAV:   4    -0.880943534887E+02    0.43062E-03   -0.31748E-03  3808   0.584E-01    0.208E-01
DAV:   5    -0.880942916408E+02    0.61848E-04   -0.31457E-04  3312   0.106E-01    0.732E-02
DAV:   6    -0.880943039169E+02   -0.12276E-04   -0.28413E-05  3408   0.326E-02    0.492E-02
DAV:   7    -0.880943063349E+02   -0.24180E-05   -0.53708E-06  2640   0.245E-02
   1 F= -.88094306E+02 E0= -.88094306E+02  d E =-.463303E-27

The lowest states of the two searches for Ba2ZrSiO6, in the potential:
group  atoms  Å³/atom  meV/atom
P21/m     20    14.72       0.0
P21/m     20    14.72       0.0
Cc        20    14.78       1.3
Cc        20    14.78       1.4
P21/c     40    14.44       2.7
P21       60    14.42       6.6
P1        40    14.40      12.6
P21/c     40    14.51      16.9
P21/c     40    14.51      16.9
P21       20    14.42      17.2
Pc        20    13.95      31.8
P-1       20    16.16      32.7

The lowest of them:
P21/m; a 7.167, b 5.419, c 7.586, α 90.0, β 91.6, γ 90.0
Ba 2e 0.794 0.750 0.114
Ba 2e 0.473 0.750 0.650
Zr 2e 0.045 0.250 0.398
Si 2e 0.726 0.250 0.837
O 4f 0.833 0.503 0.424
O 4f 0.151 0.001 0.198
O 2e 0.539 0.250 0.712
O 2e 0.324 0.750 0.954
Ba has 6 or 9 O at 2.57–2.95 Å; Zr has 6 O at 2.06–2.18 Å; Si has 4 O at 1.62–1.65 Å.

The lowest states of the two searches for Ba2SiPbO6, in the potential:
group  atoms  Å³/atom  meV/atom
P-1       20    16.10       0.0
P-1       20    16.11       0.0
Cc        20    15.67       6.1
Cc        20    15.67       6.1
P-1       20    15.84      13.9
P-1       20    15.84      13.9
P21/m     20    14.92      18.5
P21/m     20    14.93      18.5
P-1       20    15.73      19.8
P-1       20    15.73      19.8
P-1       20    17.23      25.2
P1        20    15.86      30.0

The lowest of them:
P-1; a 6.308, b 7.195, c 7.361, α 83.1, β 80.6, γ 78.9
Ba 2i 0.739 0.283 0.571
Ba 2i 0.746 0.996 0.139
Si 2i 0.244 0.198 0.324
Pb 1c 0.000 0.500 0.000
Pb 1e 0.500 0.500 0.000
O 2i 0.815 0.316 0.918
O 2i 0.562 0.669 0.711
O 2i 0.331 0.015 0.206
O 2i 0.984 0.680 0.742
O 2i 0.819 0.873 0.462
O 2i 0.318 0.354 0.878
Ba has 6 or 7 O at 2.52–3.08 Å; Si has 4 O at 1.61–1.66 Å; Pb has 6 O at 2.06–2.33 Å.

The lowest states of the two searches for Ba2TiGeO6, in the potential:
group  atoms  Å³/atom  meV/atom
R3m       20    12.89       0.0
R3m       20    12.89       0.0
Cc        20    13.67      13.5
Cc        20    13.68      13.5
R-3m      20    12.81      15.0
R-3m      20    12.81      15.0
P-6m2     20    12.91      16.8
P-6m2     20    12.91      16.8
P21       20    13.60      20.0
P21       20    13.60      20.0
P21/m     20    14.56      25.5
P21/m     20    14.56      25.5

The lowest of them:
R3m; a 5.669, b 5.669, c 27.782, α 90.0, β 90.0, γ 120.0
Ba 3a 0.000 0.000 0.220
Ba 3a 0.667 0.333 0.121
Ba 3a 0.333 0.667 0.300
Ba 3a 0.333 0.667 0.040
Ti 3a 0.667 0.333 0.244
Ti 3a 0.333 0.667 0.168
Ge 3a 0.000 0.000 0.096
Ge 3a 0.000 0.000 0.004
O 9b 0.853 0.706 0.049
O 9b 0.003 0.502 0.211
O 9b 0.366 0.183 0.296
O 9b 0.671 0.836 0.131
Ba has 12 O at 2.71–3.04 Å; Ti has 6 O at 1.89–2.06 Å; Ge has 6 O at 1.88–1.94 Å; Ti–Ge contacts of 2.60 Å.

The lowest states of the two searches for Ba2TiSiO6, in the potential:
group  atoms  Å³/atom  meV/atom
Cc        20    13.55       0.0
P21/m     20    14.14       2.3
P21/m     20    14.14       2.3
P21       20    13.43       2.9
P21       20    13.43       2.9
P1        60    16.40       7.7
Ima2      20    14.65       7.9
P-1       20    15.20      10.0
Pm        20    14.34      10.6
Pm        20    14.33      10.6
P1        60    16.36      11.4
P1        60    16.48      12.1

The lowest of them:
Cc; a 8.676, b 11.289, c 5.536, α 90.0, β 90.6, γ 90.0
Ba 4a 0.216 0.894 0.632
Ba 4a 0.767 0.129 0.156
Ti 4a 0.514 0.883 0.148
Si 4a 0.456 0.668 0.669
O 4a 0.516 0.270 0.917
O 4a 0.507 0.539 0.758
O 4a 0.315 0.120 0.657
O 4a 0.549 0.994 0.418
O 4a 0.765 0.840 0.153
O 4a 0.511 0.759 0.888
Ba has 8 or 11 O at 2.55–3.20 Å; Ti has 5 O at 1.73–2.23 Å, not counting any longer bonds; Si has 4 O at 1.60–1.66 Å.

The lowest states of the two searches for Ba4ZrGe2PbO12, in the potential:
group   atoms  Å³/atom  meV/atom
P-1        40    14.21       0.0
Cm         20    14.17       4.0
Cm         20    14.17       4.0
P-1        40    14.16       5.0
R-3m       20    13.14       5.5
R-3m       20    13.14       5.5
C2/m       40    13.13       6.3
P4/mmm     20    13.13       7.6
P4/mmm     20    13.13       7.6
C2/m       40    13.16      15.5
I4mm       20    13.16      16.8
P21        40    13.92      16.8

The lowest of them:
P-1; a 5.812, b 10.118, c 10.211, α 79.5, β 74.5, γ 89.8
Ba 2i 0.699 0.567 0.598
Ba 2i 0.071 0.357 0.842
Ba 2i 0.195 0.068 0.610
Ba 2i 0.566 0.867 0.853
Zr 1e 0.500 0.500 0.000
Zr 1a 0.000 0.000 0.000
Ge 2i 0.598 0.208 0.785
Ge 2i 0.265 0.754 0.480
Pb 2i 0.106 0.707 0.764
O 2i 0.197 0.581 0.606
O 2i 0.115 0.699 0.353
O 2i 0.780 0.115 0.894
O 2i 0.456 0.302 0.638
O 2i 0.308 0.116 0.883
O 2i 0.458 0.651 0.120
O 2i 0.665 0.084 0.653
O 2i 0.572 0.195 0.393
O 2i 0.251 0.590 0.906
O 2i 0.983 0.814 0.590
O 2i 0.764 0.616 0.847
O 2i 0.941 0.125 0.142
Ba has 10 or 11 O at 2.64–3.21 Å; Zr has 6 O at 2.05–2.10 Å; Ge has 6 O at 1.85–2.00 Å; Pb has 6 O at 2.07–2.21 Å.

The lowest states of the two searches for Ba4ZrSiGePbO12, in the potential:
group  atoms  Å³/atom  meV/atom
Pm        40    15.09       0.0
P1        40    15.15       5.6
P1        20    15.16       5.8
P1        40    15.09       6.5
P1        20    15.15       7.1
P1        20    15.15       7.1
Pc        40    14.81       7.5
P1        40    15.18       7.7
P1        40    15.16       8.1
P-1       40    15.07      13.2
Pm        40    15.07      14.2
Pm        40    15.08      14.2

The lowest of them:
Pm; a 7.644, b 5.501, c 14.353, α 90.0, β 90.5, γ 90.0
Ba 1a 0.848 0.000 0.508
Ba 1b 0.152 0.500 0.993
Ba 1a 0.387 0.000 0.858
Ba 1b 0.617 0.500 0.650
Ba 1a 0.856 0.000 0.010
Ba 1b 0.139 0.500 0.488
Ba 1a 0.377 0.000 0.349
Ba 1b 0.616 0.500 0.144
Zr 1a 0.898 0.000 0.267
Zr 1b 0.101 0.500 0.228
Si 1b 0.664 0.500 0.890
Si 1a 0.340 0.000 0.113
Ge 1a 0.334 0.000 0.613
Ge 1b 0.656 0.500 0.384
Pb 1a 0.897 0.000 0.772
Pb 1b 0.100 0.500 0.733
O 2c 0.310 0.739 0.683
O 2c 0.691 0.252 0.826
O 2c 0.074 0.244 0.843
O 1b 0.459 0.500 0.919
O 2c 0.925 0.253 0.661
O 1a 0.555 0.000 0.584
O 1a 0.201 0.000 0.515
O 1b 0.792 0.500 0.980
O 2c 0.303 0.751 0.175
O 2c 0.692 0.237 0.317
O 2c 0.067 0.247 0.333
O 1b 0.433 0.500 0.409
O 2c 0.930 0.255 0.163
O 1a 0.547 0.000 0.087
O 1a 0.215 0.000 0.022
O 1b 0.787 0.500 0.484
Ba has 6 or 9 O at 2.50–2.95 Å; Zr has 6 O at 2.06–2.21 Å; Si has 4 O at 1.62–1.66 Å; Ge has 4 O at 1.74–1.77 Å; Pb has 6 O at 2.13–2.23 Å.

The lowest states of the two searches for BaSiGeO5, in the potential:
group  atoms  Å³/atom  meV/atom
P21       16    15.54       0.0
P21       16    15.54       0.0
P1        32    15.55       0.1
P1        32    15.54       0.1
Pc        16    15.53       0.2
Pc        16    15.53       0.2
Pc        32    15.55       0.2
P1        32    15.54       0.3
P1        32    15.54       0.3
P1        32    15.56       0.4
P1        32    15.55       0.5
P1        32    15.54       0.6

The lowest of them:
P21; a 6.917, b 4.616, c 7.787, α 90.0, β 90.7, γ 90.0
Ba 2a 0.911 0.131 0.757
Si 2a 0.367 0.039 0.956
Ge 2a 0.359 0.054 0.551
O 2a 0.577 0.246 0.568
O 2a 0.847 0.691 0.535
O 2a 0.312 0.933 0.760
O 2a 0.555 0.251 0.942
O 2a 0.821 0.658 0.956
Ba has 9 O at 2.70–3.14 Å; Si has 4 O at 1.58–1.64 Å; Ge has 4 O at 1.69–1.76 Å.

The lowest states of the two searches for BaSi3GeO9, in the potential:
group  atoms  Å³/atom  meV/atom
P-6c2     28    12.69       0.0
P-6c2     28    12.69       0.0
P1        56    12.64      10.2
P1        28    12.60      20.1
P1        28    12.60      20.1
P21       56    12.60      20.9
P1        56    12.59      21.1
P1        56    12.60      21.1
P1        56    12.60      21.7
C2        14    11.69      28.6
P1        56    12.55      29.7
P1        56    12.55      30.4

The lowest of them:
P-6c2; a 6.563, b 6.563, c 9.527, α 90.0, β 90.0, γ 120.0
Ba 2c 0.333 0.667 0.500
Si 6k 0.747 0.628 0.750
Ge 2a 0.000 0.000 0.500
O 6k 0.927 0.523 0.750
O 12l 0.761 0.768 0.610
Ba has 6 O at 2.75 Å; Si has 4 O at 1.60–1.65 Å; Ge has 6 O at 1.86 Å.
